# Local structure and the atoms' vibrations: Sn2B2OF8, polymorph F1

The nominal charges in Sn2B2OF8 are Sn +2, B +3, O -2 and F -1.

Local structure and the atoms' vibrations of polymorph F1: near contacts, from the learned potential's harmonic phonons
Polymorph F1's values are those of ordering S3 (P1, 26 atoms) alone. It stands for 100% of the weight at 300 K, which is its own and that of any other orderings that weren't calculated and are assigned to it. It is periodic, so disorder among the sites isn't included.
| Pair | Contacts in the primitive cell | Mean length (Å) | Static variance (Å²) | Thermal σ² at 20 K (Å²) | At 300 K | Range of lengths (Å) | Range of σ² at 300 K |
| --- | --- | --- | --- | --- | --- | --- | --- |
| B–O | 4 | 1.458 | 0.0001 | 0.0027 | 0.0028 | 1.443 to 1.475 | 0.0027 to 0.0030 |
| B–F | 12 | 1.402 | 0.0002 | 0.0025 | 0.0027 | 1.378 to 1.433 | 0.0024 to 0.0031 |
| Sn–O | 2 | 2.226 | 0.0000 | 0.0030 | 0.0058 | 2.222 to 2.229 | 0.0057 to 0.0059 |
| Sn–F | 10 | 2.189 | 0.0035 | 0.0034 | 0.0069 | 2.121 to 2.301 | 0.0048 to 0.0094 |

The atoms' vibrations in F1, where β is the reduced partition function ratio for a nominal isotope one unit heavier than the element's mean mass
| Element | Kinetic energy at 300 K (meV) | Mean force constant (N/m) | 1000 ln β per mass unit at 300 K | At 600 K |
| --- | --- | --- | --- | --- |
| B | 89.29 | 590 | 165.43 | 51.16 |
| O | 65.87 | 429 | 61.65 | 17.99 |
| F | 49.29 | 185 | 20.33 | 5.66 |
| Sn | 40.19 | 138 | 0.46 | 0.12 |

Limits and warnings
The motion is harmonic, so the peaks are symmetric. These values have no error bar of their own.
With the force constants interpolated between the supercell's own wave vectors, F1 has imaginary modes down to 0.33i THz, which are left out of any sum that meets them. At q = (0, 1/8, 0) in the conventional cell's reciprocal axes, interpolation gives 0.33i THz, and a supercell that holds that wave vector gives 0.35 THz. So that mode is an artefact of the interpolation. False softness tends to overstate the atoms' thermal motion, and makes other values that hang on the lowest modes less sure.
In F1 41% of the rms force at 600 K isn't harmonic, so its values at that temperature and above are rough.
No separate long-range electric term is added to the phonons, so the splitting of longitudinal from transverse optical modes is missing at Γ and rough near it.
Neutrons are strongly absorbed by natural B, and that absorption is left out.

Wall time and hardware
The phonons, the pair distributions and the neutron spectra together, in the learned potential, for F1 (26 atoms in the cell): 40 s on one H100 and 20 CPU cores, both shared with up to five other calculations.
